# Thermal conductivity of the lattice: CrGaPRu3O9, polymorph S32

The nominal charges in CrGaPRu3O9 are Cr +3, Ga +3, P +3, Ru +3 and O -2.

Thermal conductivity of the lattice of polymorph S32, from three-phonon and isotope scattering in the learned potential (phono3py, relaxation times, with the terms between branches)
| T (K) | Mean over directions (W/(m K)) | Share from coherence between branches |
| --- | --- | --- |
| 100 | 84.6 | 0% |
| 200 | 25.3 | 1% |
| 300 | 14.6 | 3% |
| 600 | 6.93 | 10% |
| 900 | 4.84 | 16% |

At 300 K, in W/(m K)
| Mean | Error bar | Along a | Along b | Along c | Mean with 30 nm grains |
| --- | --- | --- | --- | --- | --- |
| 15 | ±4 | 18.1 | 14.6 | 14.2 | 5.29 |

Sources of the error bar of S32, added in quadrature
| Source | Arithmetic | Change (W/(m K)) |
| --- | --- | --- |
| Mesh, carried on to an endless one | (14.551 − 12.814)/(∛(168/60) − 1) | 4.242 |
| Range of the constants | 12.406 − 12.814 | −0.408 |

Diffusivity κ/C and effusivity √(κC) of S32, from the mean conductivity and the harmonic heat capacity
| T (K) | κ (W/(m K)) | C (MJ/(m³ K)) | Diffusivity (mm²/s) | Effusivity (W √s/(m² K)) |
| --- | --- | --- | --- | --- |
| 100 | 84.6 | 0.833 | 102 | 8390 |
| 300 | 14.6 | 2.86 | 5.09 | 6450 |
| 600 | 6.93 | 3.72 | 1.86 | 5080 |

The modes of S32 at 300 K, with medians weighted by the heat carried as particles
| Median frequency (THz) | Speed (km/s) | Lifetime (ps) | Mean free path (nm) |
| --- | --- | --- | --- |
| 2.4 | 3.76 | 22 | 95 |

Anharmonicity of S32
| T (K) | Width ÷ frequency, capped at 100%, mean by heat capacity | Heat capacity in overdamped modes | Anharmonic share of the rms force |
| --- | --- | --- | --- |
| 100 | 0.1% | 0.0% | 16% |
| 300 | 0.8% | 0.0% | 18% |
| 600 | 1.7% | 0.0% | 23% |

Limits and warnings
The bar is the mean's alone, and covers the mesh and the range of the third-order constants, but those constants weren't tested against DFT for S32. It doesn't cover the harmonic supercell's size, four-phonon scattering, the shift of frequencies with temperature or defects, which may matter more.
In S32 a coarser mesh changes the value at 300 K by −12%, so it isn't converged to better than that.
The potential has no spins, so magnetic order, its heat capacity and its coupling to the lattice are left out.
No separate long-range electric term is added to the phonons, so the splitting of longitudinal from transverse optical modes is missing at Γ and rough near it.
The values are for a perfect crystal, and assume that the phase survives at each temperature.

Wall time and hardware
The test of anharmonicity, the third-order constants and phono3py's three runs, in the learned potential, for S32 (30 atoms in the cell): 678 s on one H100 and 20 CPU cores, both shared with up to five other calculations.


